# The study of a defect in HSE06 for S1: ZnSb12O19

Its self-consistent runs, the preliminary ones and those for corrections included. Energies and band edges depend on the program, functional, cutoff and k-points. A gap that is reported also takes in k-points off these meshes. Identical rows are listed once. VASP's pressures are less well converged than its energies
| Program | Functional | Cutoff (eV) | Cell | Å³/atom | k-points | Energy (eV) | Band edges on its mesh (eV) | Pressure (GPa) | Largest force (eV/Å) |
| --- | --- | --- | --- | --- | --- | --- | --- | --- | --- |
| Our DFT code | r2scan+rvv10 | 500 | Zn2Sb24O38 | 16.831 | 7 | −184165.92221 | 6.9575 9.8748 | −0.552 | 0.1358 |
| Our DFT code | r2scan+rvv10 | 500 | Zn2Sb24O38 | 16.768 | 7 | −184165.93376 | 7.0127 9.9368 | −0.000 | 0.0044 |
| Our DFT code | r2scan+rvv10 | 500 | Zn2Sb24O38 | 16.768 | 23 | −184165.93378 | 7.0170 9.9386 | −0.000 | 0.0043 |
| Our DFT code | r2scan (the frozen core as stored) | 500 | Zn2Sb24O38 | 16.768 | 7 | −184225.54245 | 7.0291 9.9975 | 1.070 | 0.0550 |
| Our DFT code | r2scan (the frozen core as stored) | 500 | Zn2Sb24O38 | 16.768 | 23 | −184225.54248 | 7.0333 9.9983 | 1.070 | 0.0550 |
| Our DFT code | r2scan (the frozen core as stored) | 500 | Zn2Sb24O38 | 16.768 | 23 | −184225.54248 | 7.0333 9.9983 |  |  |
| Our DFT code | hse06 (the frozen core as stored) | 500 | Zn2Sb24O38 | 16.768 | 4 | −183904.69237 | 6.5994 10.2507 |  |  |
| Our DFT code | r2scan (the frozen core as stored) | 500 | Zn2Sb24O38 | 16.768 | 10 | −184225.54242 | 7.0291 9.9841 | 1.070 | 0.0551 |
| VASP | r2scan | 420 | Zn2Sb24O38 | 16.768 | 10 | −952.58873 |  | −0.761 | 0.1094 |
| VASP | r2scan+rvv10 | 420 | Zn2Sb24O38 | 16.768 | 10 | −940.96966 |  | −1.633 | 0.1736 |
| Our DFT code | r2scan | 500 | Zn2Sb24O38 | 16.768 | 7 | −184225.59279 | 7.0296 9.9970 | 1.066 | 0.0565 |
| Our DFT code | r2scan | 500 | Zn2Sb24O38 | 16.768 | 23 | −184225.59281 | 7.0339 9.9977 | 1.066 | 0.0565 |
| Our DFT code | r2scan | 500 | Zn2Sb24O38 | 16.768 | 7 | −184225.59279 | 7.0296 9.9970 |  |  |
| Our DFT code | r2scan | 500 | Zn2Sb24O38 | 16.768 | 10 | −184225.59266 | 7.0296 9.9977 |  |  |

Its other runs
| Program | Run | Functional | Cutoff or basis | Atoms | k-mesh | Charge | Energy (eV) | Levels round the gap (eV) |
| --- | --- | --- | --- | --- | --- | --- | --- | --- |
| VASP | supercell | pbesol | 300 eV | 64 | one point |  | −394.42604 | 4.328 4.414 7.088 7.224 |
| VASP | supercell | pbesol | 300 eV | 63 | one point | -2 | −379.41526 | 4.349 4.413 7.005 7.133 |
| VASP | supercell | pbesol | 300 eV | 63 | one point | -2 | −379.70877 | 4.286 4.439 6.929 7.147 |
| VASP | supercell | pbesol | 300 eV | 63 | one point |  | −389.73534 | 4.285 4.374 6.147 6.922 |
| VASP | supercell | pbesol | 300 eV | 63 | one point |  | −389.74058 | 4.292 4.316 6.357 6.867 |
| VASP | supercell | pbesol | 300 eV | 63 | one point |  | −388.20038 | 4.355 4.499 6.468 6.934 |
| VASP | supercell | pbesol | 300 eV | 63 | one point | -2 | −379.71401 | 4.275 4.428 6.946 7.138 |
| VASP | supercell | pbesol | 300 eV | 63 | one point | -1 | −384.26171 | 4.281 4.404 6.964 7.121; 4.223 4.305 4.727 6.973 |
| VASP | supercell | pbesol | 300 eV | 63 | one point | -1 | −384.03273 | 4.295 4.944 6.879 7.074; 4.267 4.301 5.424 6.928 |
| VASP | supercell | pbesol | 300 eV | 63 | one point | -1 | −384.26235 | 4.282 4.399 6.957 7.119; 4.224 4.308 4.713 6.966 |
| VASP | supercell | r2scan+rvv10 | 420 eV | 64 | one point |  | −940.96349 | 3.947 4.040 7.109 7.298 |
| VASP | supercell | r2scan+rvv10 | 420 eV | 63 | one point | -2 | −919.34523 | 3.914 4.132 6.928 7.204 |
| VASP | supercell | r2scan+rvv10 | 420 eV | 63 | one point |  | −928.77931 | 3.892 3.959 6.384 6.913 |
| VASP | supercell | r2scan+rvv10 | 420 eV | 63 | one point | -1 | −923.32789 | 3.934 4.486 6.867 7.132; 3.860 3.940 5.441 6.931 |
